# A search for the whole electrode reaction for F1-1: Mg5Zn8Sn5O4F28

Its self-consistent runs, the preliminary ones and those for corrections included. Energies and band edges depend on the cutoff and k-points, and different programs and functionals share no zero
| Program | Functional | Cutoff (eV) | Cell | Å³/atom | k-points | Energy (eV) | Pressure (GPa) | Largest force (eV/Å) |
| --- | --- | --- | --- | --- | --- | --- | --- | --- |
| VASP | r2scan+rvv10 (spin) | 500 | Mg2F4 | 10.788 | 20 | −42.61829 |  | 0.0567 |
| VASP | r2scan+rvv10 | 600 | Mg2F4 | 10.663 | 16 | −42.62235 | −0.072 | 0.0026 |
| VASP | r2scan+rvv10 | 600 | Mg2F4 | 10.663 | 63 | −42.62247 | −0.071 | 0.0030 |
| VASP | r2scan+rvv10 (spin) | 500 | Sn8F16 | 18.086 | 6 | −297.78426 |  | 0.1090 |
| VASP | r2scan+rvv10 | 600 | Sn8F16 | 16.644 | 6 | −297.94433 | 0.050 | 0.0166 |
| VASP | r2scan+rvv10 | 600 | Sn8F16 | 16.644 | 20 | −297.94736 | 0.072 | 0.0182 |
| VASP | r2scan+rvv10 (spin) | 500 | Zn2F4 | 11.515 | 15 | −43.90478 |  | 0.0088 |
| VASP | r2scan+rvv10 | 600 | Zn2F4 | 11.451 | 12 | −43.88317 | −0.113 | 0.0015 |
| VASP | r2scan+rvv10 | 600 | Zn2F4 | 11.451 | 42 | −43.88317 | −0.083 | 0.0017 |
| VASP | r2scan+rvv10 (spin) | 500 | Sn2O4 | 12.091 | 15 | −83.33456 |  | 0.0493 |
| VASP | r2scan+rvv10 | 600 | Sn2O4 | 12.022 | 12 | −83.33614 | −0.017 | 0.0026 |
| VASP | r2scan+rvv10 | 600 | Sn2O4 | 12.022 | 42 | −83.34061 | 0.068 | 0.0047 |
| VASP | r2scan+rvv10 (spin) | 500 | Li1F1 | 8.176 | 20 | −13.27824 |  | 0.0000 |
| VASP | r2scan+rvv10 | 600 | Li1F1 | 7.865 | 16 | −13.28396 | 0.098 | 0.0000 |
| VASP | r2scan+rvv10 | 600 | Li1F1 | 7.865 | 56 | −13.28395 | −0.220 | 0.0000 |
| VASP | r2scan+rvv10 (spin) | 500 | Mg1O1 | 9.263 | 16 | −15.89598 |  | 0.0000 |
| VASP | r2scan+rvv10 | 600 | Mg1O1 | 9.173 | 16 | −15.89379 | 0.041 | 0.0000 |
| VASP | r2scan+rvv10 | 600 | Mg1O1 | 9.173 | 47 | −15.89402 | 0.042 | 0.0000 |
| VASP | r2scan+rvv10 (spin) | 500 | Sn2 | 35.569 | 8 | −48.41334 |  | 0.0000 |
| VASP | r2scan+rvv10 | 600 | Sn2 | 34.987 | 20 | −48.59798 | −0.010 | 0.0000 |
| VASP | r2scan+rvv10 | 600 | Sn2 | 34.987 | 72 | −48.61379 | −0.014 | 0.0000 |
| VASP | r2scan+rvv10 (spin) | 500 | Zn2 | 14.483 | 24 | −17.05700 |  | 0.0000 |
| VASP | r2scan+rvv10 | 600 | Zn2 | 13.921 | 64 | −17.00602 | −0.002 | 0.0000 |
| VASP | r2scan+rvv10 | 600 | Zn2 | 13.916 | 64 | −16.99311 | −0.024 | 0.0000 |
| VASP | r2scan+rvv10 (spin) | 500 | Zn2 | 13.916 | 120 | −16.98726 |  | 0.0000 |
| VASP | r2scan+rvv10 | 500 | Zn2 | 13.916 | 120 | −16.98727 |  | 0.0000 |
| VASP | r2scan+rvv10 | 600 | Zn2 | 13.916 | 308 | −16.97701 | 0.089 | 0.0000 |
| VASP | r2scan+rvv10 | 600 | Zn2 | 14.009 | 308 | −16.99036 | −0.055 | 0.0000 |
